# A swap for F2-1: FeCuNiO3

Its self-consistent runs, the preliminary ones and those for corrections included. Energies and band edges depend on the program, functional, cutoff and k-points. A gap that is reported also takes in k-points off these meshes
| Program | Functional | Cutoff (eV) | Cell | Å³/atom | k-points | Energy (eV) | Band edges on its mesh (eV) | Pressure (GPa) | Largest force (eV/Å) |
| --- | --- | --- | --- | --- | --- | --- | --- | --- | --- |
| Our DFT code | r2scan+rvv10 (spin) | 500 | Cu4Ni4Fe4O12 | 10.490 | 25 | −74655.36569 | 11.8761 12.6371 | −2.040 | 0.4545 |
| Our DFT code | r2scan+rvv10 (spin) | 500 | Cu4Ni4Fe4O12 | 10.387 | 38 | −74655.44477 | 11.9982 12.8350 | −0.011 | 0.0039 |
| Our DFT code | r2scan+rvv10 (spin) | 500 | Cu4Ni4Fe4O12 | 10.387 | 100 | −74655.44486 | 11.9982 12.8331 | −0.011 | 0.0039 |
| Our DFT code | r2scan+rvv10 (spin) | 500 | Cu4Ni4Fe4O12 | 10.387 | 85 | −74655.44489 | 11.9982 12.8312 | −0.011 | 0.0039 |
| Our DFT code | r2scan+rvv10 (spin) | 500 | Cu16Ni16Fe16O48 | 10.387 | 7 | −298621.65713 | 12.0080 12.8189 | 0.051 | 0.0181 |
| Our DFT code | r2scan+rvv10 (spin) | 500 | Cu16Ni16Fe16O48 | 10.387 | 7 | −298621.46799 | 12.0023 12.8140 | 0.141 | 0.2153 |
| Our DFT code | r2scan+rvv10 (spin) | 500 | Cu16Ni16Fe16O48 | 10.387 | 7 | −298621.41342 | 12.0009 12.6283 | 0.160 | 0.3827 |
| Our DFT code | r2scan+rvv10 (spin) | 500 | Cu16Ni16Fe16O48 | 10.387 | 7 | −298621.25805 | 12.0019 12.7168 | 0.212 | 0.0097 |
| Our DFT code | r2scan+rvv10 (spin) | 500 | Cu16Ni16Fe16O48 | 10.387 | 7 | −298621.43035 | 12.0031 12.6979 | 0.129 | 0.2135 |
| Our DFT code | r2scan+rvv10 (spin) | 500 | Cu16Ni16Fe16O48 | 10.387 | 7 | −298621.39588 | 12.0069 12.7062 | 0.182 | 0.2831 |
| Our DFT code | r2scan+rvv10 (spin) | 500 | Cu16Ni16Fe16O48 | 10.387 | 7 | −298621.44496 | 11.9997 12.7128 | 0.123 | 0.0184 |
| Our DFT code | r2scan+rvv10 (spin) | 500 | Cu4Ni4Fe4O12 | 10.387 | 26 | −74655.44445 | 11.9982 12.8383 | −0.010 | 0.0040 |
| Our DFT code | r2scan+rvv10 (spin) | 500 | Cu4Ni4Fe4O12 | 10.387 | 85 | −74655.44489 | 11.9982 12.8312 |  |  |
| Our DFT code | r2scan+rvv10 (spin) | 500 | Cu16Ni16Fe16O48 | 10.387 | 7 | −298621.27223 | 12.0273 12.7351 | 0.219 | 0.0126 |
| Our DFT code | r2scan+rvv10 (spin) | 500 | Cu16Ni16Fe16O48 | 10.387 | 7 | −298621.42220 | 12.0239 12.7239 | 0.144 | 0.3191 |
| Our DFT code | r2scan+rvv10 (spin) | 500 | Cu16Ni16Fe16O48 | 10.387 | 7 | −298621.38532 | 12.0290 12.7608 | 0.200 | 0.4240 |
| Our DFT code | r2scan+rvv10 (spin) | 500 | Cu16Ni16Fe16O48 | 10.387 | 7 | −298621.43642 | 12.0222 12.7197 | 0.131 | 0.0156 |
| Our DFT code | r2scan+rvv10 (spin) | 500 | Cu4Ni4Fe4O12 | 10.387 | 98 | −74655.44485 | 11.9982 12.8390 | −0.011 | 0.0039 |
| Our DFT code | r2scan+rvv10 (spin) | 500 | Cu16Ni16Fe16O48 | 10.387 | 26 | −298621.65865 | 12.0080 12.8189 | 0.050 | 0.0181 |
| Our DFT code | r2scan+rvv10 (spin) | 500 | Cu16Ni16Fe16O48 | 10.387 | 7 | −298621.77777 | 11.9987 12.8379 | −0.010 | 0.0068 |
